# A shear to the peak of the stress for F1-1: Na4Li4In5Cu5P6

Its self-consistent runs, the preliminary ones and those for corrections included. Energies and band edges depend on the cutoff and k-points, and different programs and functionals share no zero
| Program | Functional | Cutoff (eV) | Cell | Å³/atom | k-points | Energy (eV) | Pressure (GPa) | Largest force (eV/Å) |
| --- | --- | --- | --- | --- | --- | --- | --- | --- |
| Our DFT code | r2scan+rvv10 | 500 | Na8Li8Cu10In10P12 | 17.947 | 21 | −145069.46231 | −0.001 | 0.0052 |
| Our DFT code | r2scan+rvv10 | 500 | Na8Li8Cu10In10P12 | 17.947 | 35 | −145069.41674 | 0.005 | 0.0635 |
| Our DFT code | r2scan+rvv10 | 500 | Na8Li8Cu10In10P12 | 17.947 | 32 | −145069.43867 | −0.017 | 0.0023 |
| Our DFT code | r2scan+rvv10 | 500 | Na8Li8Cu10In10P12 | 18.126 | 32 | −145069.41544 | −0.536 | 0.0015 |
| Our DFT code | r2scan+rvv10 | 500 | Na8Li8Cu10In10P12 | 18.126 | 32 | −145069.40262 | −0.603 | 0.0010 |
| Our DFT code | r2scan+rvv10 | 500 | Na8Li8Cu10In10P12 | 18.126 | 32 | −145069.41214 | −0.513 | 0.0009 |
| Our DFT code | r2scan+rvv10 | 500 | Na8Li8Cu10In10P12 | 17.941 | 32 | −145069.43886 | 0.001 | 0.0016 |
| Our DFT code | r2scan+rvv10 | 500 | Na8Li8Cu10In10P12 | 17.923 | 32 | −145069.22764 | 0.078 | 0.0010 |
| Our DFT code | r2scan+rvv10 | 500 | Na8Li8Cu10In10P12 | 17.948 | 32 | −145069.22863 | 0.001 | 0.0015 |
| Our DFT code | r2scan+rvv10 | 500 | Na8Li8Cu10In10P12 | 17.957 | 32 | −145068.55013 | 0.169 | 0.0009 |
| Our DFT code | r2scan+rvv10 | 500 | Na8Li8Cu10In10P12 | 18.017 | 32 | −145068.55280 | 0.024 | 0.0018 |
| Our DFT code | r2scan+rvv10 | 500 | Na8Li8Cu10In10P12 | 18.029 | 32 | −145068.55340 | 0.003 | 0.0008 |
| Our DFT code | r2scan+rvv10 | 500 | Na8Li8Cu10In10P12 | 18.110 | 32 | −145067.60548 | 0.673 | 0.0093 |
| Our DFT code | r2scan+rvv10 | 500 | Na8Li8Cu10In10P12 | 18.462 | 32 | −145067.69240 | −0.193 | 0.0068 |
| Our DFT code | r2scan+rvv10 | 500 | Na8Li8Cu10In10P12 | 18.384 | 32 | −145067.69106 | −0.011 | 0.0067 |
| Our DFT code | r2scan+rvv10 | 500 | Na8Li8Cu10In10P12 | 18.741 | 32 | −145067.38401 | 0.393 | 0.0076 |
| Our DFT code | r2scan+rvv10 | 500 | Na8Li8Cu10In10P12 | 18.904 | 32 | −145067.49803 | −0.091 | 0.0050 |
| Our DFT code | r2scan+rvv10 | 500 | Na8Li8Cu10In10P12 | 18.867 | 32 | −145067.49805 | −0.009 | 0.0117 |
| Our DFT code | r2scan+rvv10 | 500 | Na8Li8Cu10In10P12 | 18.862 | 32 | −145067.49777 | 0.005 | 0.0118 |
| Our DFT code | r2scan+rvv10 | 500 | Na8Li8Cu10In10P12 | 18.864 | 32 | −145067.49787 | −0.000 | 0.0117 |
| Our DFT code | r2scan+rvv10 | 500 | Na8Li8Cu10In10P12 | 18.206 | 32 | −145068.12557 | 0.155 | 0.0051 |
| Our DFT code | r2scan+rvv10 | 500 | Na8Li8Cu10In10P12 | 18.285 | 32 | −145068.13632 | −0.020 | 0.0053 |
| Our DFT code | r2scan+rvv10 | 500 | Na8Li8Cu10In10P12 | 18.277 | 32 | −145068.13634 | 0.007 | 0.0072 |
| Our DFT code | r2scan+rvv10 | 500 | Na8Li8Cu10In10P12 | 18.562 | 32 | −145067.44292 | 0.793 | 0.0087 |
| Our DFT code | r2scan+rvv10 | 500 | Na8Li8Cu10In10P12 | 18.889 | 32 | −145067.58633 | −0.070 | 0.0062 |
| Our DFT code | r2scan+rvv10 | 500 | Na8Li8Cu10In10P12 | 18.861 | 32 | −145067.58655 | −0.009 | 0.0074 |
| Our DFT code | r2scan+rvv10 | 500 | Na8Li8Cu10In10P12 | 18.856 | 32 | −145067.58640 | 0.005 | 0.0074 |
| Our DFT code | r2scan+rvv10 | 500 | Na8Li8Cu10In10P12 | 18.858 | 32 | −145067.58646 | −0.000 | 0.0073 |
| Our DFT code | r2scan+rvv10 | 500 | Na8Li8Cu10In10P12 | 18.330 | 32 | −145067.91599 | −0.001 | 0.0089 |
| Our DFT code | r2scan+rvv10 | 500 | Na8Li8Cu10In10P12 | 18.438 | 32 | −145067.46378 | −0.006 | 0.0092 |
| Our DFT code | r2scan+rvv10 | 500 | Na8Li8Cu10In10P12 | 18.433 | 32 | −145067.46028 | 0.007 | 0.0040 |
